# Phonons of GeRh7 in DFT: GeRh8Au3

Calculated with VASP (r²SCAN+rVV10) and phonopy.

## The displacements

| Run | Atom | Displacement (Å) | Energy above the undisplaced cell (meV) | Restoring force over displacement (eV/Å²) | Electronic steps |
| --- | --- | --- | --- | --- | --- |
| 1 | Ge 1 | 0.0000 0.0141 0.0141 | 1.23 | 6.159 | 24 |
| 2 | Rh 9 | 0.0141 0.0000 0.0141 | 2.46 | 12.405 | 28 |
| 3 | Rh 57 | 0.0000 0.0141 0.0141 | 2.43 | 12.362 | 25 |
| 4 | Ge 1 | 0.0000 −0.0141 −0.0141 | 1.23 | 6.148 | 24 |
| 5 | Rh 9 | −0.0141 0.0000 −0.0141 | 2.46 | 12.412 | 27 |
| 6 | Rh 57 | 0.0000 −0.0141 −0.0141 | 2.43 | 12.415 | 22 |

## The run that the report quotes

```
DAV:  22    -0.140164542190E+04    0.53998E-04   -0.19567E-04 25696   0.969E-02    0.223E-01
DAV:  23    -0.140164539410E+04    0.27796E-04   -0.15162E-04 25720   0.896E-02    0.132E-01
DAV:  24    -0.140164537812E+04    0.15987E-04   -0.10829E-04 24488   0.801E-02    0.104E-01
DAV:  25    -0.140164535269E+04    0.25425E-04   -0.47352E-05 23104   0.508E-02    0.832E-02
DAV:  26    -0.140164534341E+04    0.92785E-05   -0.20401E-05 19480   0.285E-02    0.678E-02
DAV:  27    -0.140164533119E+04    0.12222E-04   -0.19840E-05 20584   0.268E-02    0.443E-02
DAV:  28    -0.140164533101E+04    0.18199E-06   -0.40937E-06  9088   0.153E-02
   1 F= -.14016453E+04 E0= -.14014750E+04  d E =-.340757E+00
```

```
  FREE ENERGIE OF THE ION-ELECTRON SYSTEM (eV)
  ---------------------------------------------------
  free  energy   TOTEN  =     -1401.64533101 eV

  energy  without entropy=    -1401.30457431  energy(sigma->0) =    -1401.47495266
 POSITION                                       TOTAL-FORCE (eV/Angst)
 -----------------------------------------------------------------------------------
      0.00000      0.00000      0.00000         0.000032     -0.001152     -0.000136
      0.00000      3.78969      3.78969         0.001759     -0.000020      0.001024
      3.78969      0.00000      3.78969        -0.000733     -0.000156      0.000154
      3.78969      3.78969      7.57938        -0.006073     -0.013043      0.009321
      3.78969      3.78969      0.00000        -0.000230      0.000367     -0.000114
      3.78969      7.57938      3.78969        -0.005155     -0.011470      0.008187
      7.57938      3.78969      3.78969         0.000387     -0.001067     -0.000189
      7.57938      7.57938      7.57938         0.001856      0.000391      0.001173
      3.80383      5.68453      5.69868        -0.202695     -0.032636     -0.148173
      3.78969      1.89484      1.89484        -0.001425      0.008296      0.002826
      7.57938      5.68453      9.47422         0.006716      0.002987      0.008415
      7.57938      1.89484      5.68453         0.001302     -0.002843     -0.001382
      7.57938      9.47422      5.68453         0.005066      0.005860      0.002424
      7.57938      5.68453      1.89484        -0.001641      0.000058     -0.000543
     11.36907      9.47422      9.47422        -0.001040     -0.001114     -0.000577
     11.36907      5.68453      5.68453         0.000886     -0.000756     -0.000398
      1.89484      1.89484      3.78969         0.001811      0.002395     -0.000429
      1.89484      5.68453      7.57938        -0.002698      0.001887     -0.001574
      5.68453      1.89484      7.57938         0.000364      0.002170     -0.000989
      5.68453      5.68453     11.36907         0.000610     -0.000598     -0.000102
      5.68453      5.68453      3.78969        -0.003324      0.001995     -0.000464
      5.68453      9.47422      7.57938         0.001687      0.001573     -0.001040
      9.47422      5.68453      7.57938         0.000237     -0.000631     -0.000488
      9.47422      9.47422     11.36907        -0.000385      0.001480     -0.000656
      1.89484      3.78969      1.89484         0.001662     -0.001198      0.004039
      1.89484      7.57938      5.68453         0.025066     -0.024111     -0.004400
      5.68453      3.78969      5.68453         0.025446     -0.024807     -0.004106
      5.68453      7.57938      9.47422         0.001900     -0.001301      0.003973
      5.68453      7.57938      1.89484         0.001382     -0.000000     -0.000847
      5.68453     11.36907      5.68453        -0.000315      0.000459      0.000164
      9.47422      7.57938      5.68453        -0.000528      0.000267      0.000367
      9.47422     11.36907      9.47422         0.000581      0.000156     -0.000735
      1.89484      0.00000      1.89484        -0.000489      0.001725      0.002729
      1.89484      3.78969      5.68453         0.017795      0.020225     -0.000772
      5.68453      0.00000      5.68453        -0.000008     -0.000887      0.000713
      5.68453      3.78969      9.47422        -0.001053      0.001751     -0.002272
      5.68453      3.78969      1.89484        -0.000732      0.001820      0.002886
      5.68453      7.57938      5.68453         0.018553      0.021446     -0.000768
      9.47422      3.78969      5.68453        -0.000316     -0.000431      0.000573
      9.47422      7.57938      9.47422        -0.001985      0.001909     -0.001826
      1.89484      5.68453      3.78969         0.043833      0.004912      0.042804
      1.89484      1.89484      0.00000        -0.000563      0.000859      0.001771
      5.68453      5.68453      7.57938         0.049109      0.005211      0.046976
      5.68453      1.89484      3.78969        -0.000613      0.000911      0.002219
      5.68453      9.47422      3.78969        -0.000274      0.000423      0.000352
      5.68453      5.68453      0.00000        -0.000723      0.000253     -0.000864
      9.47422      9.47422      7.57938        -0.000973      0.000406     -0.000320
      9.47422      5.68453      3.78969        -0.001040      0.000031     -0.000272
      0.00000      1.89484      1.89484         0.001632      0.000239      0.000575
      0.00000      5.68453      5.68453         0.007441     -0.000164     -0.003113
      3.78969      1.89484      5.68453        -0.002810      0.002412     -0.002876
      3.78969      5.68453      9.47422        -0.002023     -0.001725      0.004993
      3.78969      5.68453      1.89484        -0.002159     -0.001838      0.004949
      3.78969      9.47422      5.68453        -0.002631      0.001635     -0.003059
      7.57938      5.68453      5.68453         0.007532     -0.000156     -0.003129
      7.57938      9.47422      9.47422         0.002680     -0.000366      0.000735
      3.78969      3.78969      3.78969         0.000485      0.014619      0.015038
      3.78969      7.57938      7.57938         0.000570      0.015613      0.014830
      7.57938      3.78969      7.57938         0.005669     -0.002178      0.001511
      7.57938      7.57938     11.36907         0.006292     -0.002078      0.001552
      7.57938      7.57938      3.78969         0.001253      0.000010     -0.000715
      7.57938     11.36907      7.57938         0.001745      0.000011     -0.001222
     11.36907      7.57938      7.57938         0.000621     -0.000089      0.000323
     11.36907     11.36907     11.36907         0.000670      0.000055      0.000952
 -----------------------------------------------------------------------------------
    total drift:                                0.000874      0.000649      0.000033
```

## Frequencies at the wave vectors that the supercell holds, in THz

(0.000, 0.000, 0.500): 2.08 2.08 2.13 2.73 2.73 4.17 4.17 4.69 4.69 4.77 4.80 4.98 5.42 5.42 5.81 5.81 5.86 6.22 6.22 6.24 6.64 6.64 7.28 7.41

(0.000, 0.500, 0.500): 2.26 3.12 3.12 3.57 3.57 4.46 4.46 4.65 4.70 5.00 5.00 5.21 5.21 5.47 5.57 5.61 5.62 6.47 6.47 6.51 6.51 6.62 6.86 7.03
